# Thermal expansion and heat capacity: VBSO3, polymorph S57

The nominal charges in VBSO3 are V +5, B +3, S -2 and O -2.

Thermal expansion and heat capacity of polymorph S57, from harmonic phonons in the learned potential
| At 300 K | Value | Error bar | The bar covers |
| --- | --- | --- | --- |
| Volume expansion, first order (10⁻⁶/K) | 31.0 | ±8.4 | supercell, mesh and strain; the two theories |
| Volume expansion, quasi-harmonic over volume (10⁻⁶/K) | 39.3 | ±8.7 | the two theories; the fit's range |
| Grüneisen parameter, αBV/Cv | 0.65 | ±0.18 | supercell, mesh and strain; the two theories |
| Cp (J/(K mol of atoms)) | 16.25 | ±0.05 | supercell, mesh and strain; the expansion's bar |
| Vibrational entropy (J/(K mol of atoms)) | 16.14 | ±0.01 | supercell, mesh and strain |
| Static bulk modulus (GPa) | 43.6 | ±0.1 | supercell, mesh and strain |
| Bulk modulus, quasi-harmonic over volume (GPa) | 37.9 | ±0.9 | the fit's range |
| Cp (J/(g K)) | 0.688 | ±0.002 | supercell, mesh and strain; the expansion's bar |
| Debye temperature of the hot limit, from the mean square frequency (K) | 1116 | not calculated | nothing |

Linear expansion of S57 at 300 K, to first order (10⁻⁶/K)
| Run | Along a | Along b | Along c | Least principal value | Middle | Greatest |
| --- | --- | --- | --- | --- | --- | --- |
| Main | 13.4 | 0.1 | 15.2 | −2.8 | 4.7 | 29.1 |
| Repeated with other settings | 13.8 | 0.1 | 15.4 | −2.8 | 5.6 | 28.4 |

Against temperature
| T (K) | Volume expansion, first order (10⁻⁶/K) | Volume expansion, quasi-harmonic over volume (10⁻⁶/K) | Cp, first order (J/(g K)) | Bulk modulus, quasi-harmonic over volume (GPa) |
| --- | --- | --- | --- | --- |
| 100 | 15.3 | 18.3 | 0.266 | 40.6 |
| 200 | 25.6 | 31.2 | 0.518 | 39.4 |
| 300 | 31.0 | 39.3 | 0.688 | 37.9 |
| 400 | 34.0 | 45.4 | 0.799 | 36.2 |
| 600 | 36.9 | 56.0 | 0.923 | 32.6 |
| 900 | 38.6 | none | 1.004 | none |

Sources of the error bar on the first-order volume expansion of S57, added in quadrature
| Source | Arithmetic | Change (10⁻⁶/K) |
| --- | --- | --- |
| supercell, mesh and strain | 31.13 − 30.97 | 0.16 |
| the two theories | 39.32 − 30.97 | 8.35 |

Limits and warnings
No bar covers anharmonicity beyond the quasi-harmonic level or the functional's error.
For these phonons DFT's structure of S57 was relaxed afresh in the learned potential, which changed it by 5.4% in volume and up to 0.34 Å in an atom's place. The phonons are those of the result, which can differ from the search's structure too.
For S in S57 45% of the rms force isn't harmonic at 600 K, so that element's motion is rough from there.
No separate long-range electric term is added to the phonons, so the splitting of longitudinal from transverse optical modes is missing at Γ and rough near it.
Values above room temperature assume that the phase survives.

Wall time and hardware
The relaxation and the phonons at rest, under strain and at each volume, with their tests, in the learned potential, for S57 (24 atoms in the cell): 148 s on one H100 and 20 CPU cores, both shared with up to five other calculations.


The route over volume fits a parabola to the phonons' free energy and entropy. On the same volumes, other polynomials give:
| T (K) | Fit | Volume expansion (10⁻⁶/K) | Bulk modulus (GPa) |
| --- | --- | --- | --- |
| 600 | Parabola, as above | 56.0 | 32.6 |
| 600 | Cubic | 65.1 | 28.5 |
| 600 | Quartic | 66.8 | 27.5 |
So these quasi-harmonic values hang on the fit's order, which no bar covers. The higher orders also follow the noise more, so they
  don't replace the parabola's.